# Excerpts of the magnetic runs: Cs6SrCaEuHg2PbCl18 (part 2 of 2)

These runs are our DFT code's, and start from VASP's structure. Unless another functional is named they are based on r²SCAN, with a Hubbard U where the polymorph has one.

The nominal charges in Cs6SrCaEuHg2PbCl18 are Cs +1, Sr +2, Ca +2, Eu +2, Hg +2, Pb +2 and Cl -1.

The routes to the ground state at that U, polymorph S1289. Each is named for its start, which the run is free to leave. The fillings tried have the nominal charge's count of electrons, or one within an electron of it. Where none of them beat the state that the search began with, an element's lowest filling is that state's
route                          E (eV)         gap (eV)  moments (μB)
lowest of all                  -214826.27611  0.091     Eu +6.03,-6.18
each element's lowest filling  -214826.27562  0.079     Eu +6.03,+6.17
Our code's search              -214826.27611  0.091     Eu +6.03,-6.18
U-ramping                      not converged            none

Unlike fillings after relaxation of the cell and atoms in r²SCAN+U+D4, polymorph S1289. The spin orders are calculated on filling 2
state      atoms  volume (Å³ an atom)  space group  E (eV)         gap (eV)  moments (μB)
filling 1  60     32.576               P1           -214830.6543   1.231     Eu +6.00,+5.99
filling 2  60     32.575               P1           -214830.65854  1.241     Eu +6.00,+5.99

The primitive cell to which the supercells and wavevectors below refer, and its spins, polymorph S1289
a =   7.6074  -0.0137   0.0190  (Å; length 7.607)
b =  -0.0380  15.3230  -0.0246  (Å; length 15.323)
c =  -3.7344  -3.9109  16.7641  (Å; length 17.615)
element  fractional position   moment (μB)
Eu       0.3846 0.2645 0.0936  +6.00
Eu       0.4331 0.7791 0.1044  +5.99

Collinear spin orders in r²SCAN+U, polymorph S1289: the lowest 9 of 9, each against parallel spins in its own supercell (rows of the matrix on the primitive cell)
supercell    spins  above parallel (meV a primitive cell)  gap (eV)
100/010/001  ud     -0.114                                 1.30
101/010/002  uudd   -0.112                                 1.24
100/011/002  uddu   -0.111                                 1.30
101/011/002  uudd   -0.106                                 1.24
100/010/002  uuud   -0.056                                 1.30
101/010/002  uuud   -0.055                                 1.24
101/011/002  uddu   -0.025                                 1.24
101/010/002  uddu   -0.018                                 1.24
100/011/002  uudd   -0.008                                 1.30

The order that is called the lowest from here on, polymorph S1289
ud in 100/010/001

Heisenberg fit, E = −Σ J s·s′ over pairs of unit spins within 13.74 Å, polymorph S1289: 9 orders, rms energy 0.079 meV, rms miss of an order that is left out 0.004 meV
pair   distance (Å)  pairs a cell  J (meV)         error (meV)
Eu–Eu  7.49–7.49     1             -0.000          0.001
Eu–Eu  7.61–7.61     2             -0.002          0.001
Eu–Eu  7.85–7.85     1             -0.005          0.001
Eu–Eu  10.42–10.42   1             not determined
Eu–Eu  10.72–10.72   1             not determined
Eu–Eu  10.93–10.93   1             not determined
Eu–Eu  11.14–11.14   1             not determined

Our DFT code, HSE06, polymorph S1289, the lowest order, run in supercell 100/011/002
Crystal: 120 atoms, lattice volume = 3909.004 Å³
Magnetization: 0.0000 μB (542.0000 up, 542.0000 down)
Absolute magnetization: 24.8888 μB (∫|ρ↑−ρ↓|, with the PAW one-centre terms)
E sigma→0 (E₀):  -428916.727421 eV

Our DFT code, HSE06, polymorph S1289, a rival (uddu in 100/011/002), run in supercell 100/011/002
Crystal: 120 atoms, lattice volume = 3909.004 Å³
Magnetization: 0.0000 μB (542.0000 up, 542.0000 down)
Absolute magnetization: 24.8901 μB (∫|ρ↑−ρ↓|, with the PAW one-centre terms)
E sigma→0 (E₀):  -428916.727419 eV

That rival above the lowest order, polymorph S1289. It is the closest among the orders that fit one supercell with the lowest, kept their moments before the hybrid and differ from it in the fitted pairs' alignments. The hybrid's difference is rounded to a hundredth of a meV
functional  meV a primitive cell
r²SCAN+U    0.003
HSE06       0.000
other orders that lie below that rival in r²SCAN+U and weren't run in HSE06: 1, the nearest within 0.003 meV of the lowest

No Monte Carlo for polymorph S1289, as the fit doesn't determine the couplings: the orders' rms energy is under a tenth of a meV
range of the orders' energies, a spin, over k_B (K): 0.663

The lowest order after its own relaxation in r²SCAN+U+D4, polymorph S1289
state         atoms  volume (Å³ an atom)  space group  E (eV)         gap (eV)  moments (μB)
lowest order  60     32.575               P1           -214830.65866  1.241     Eu +6.00,-5.99



Our DFT code, the lowest of the runs with spin–orbit coupling, polymorph S1289. Fully relativistic potentials give this energy a zero of its own.
  R²SCAN+U gives a shell that isn't half full too little orbital moment, in an f shell by several times, so its orbital and total
  moments here are unreliable
Magnetization: |M| = 0.0003 μB,  M = (+0.0001, +0.0002, +0.0002) μB
E sigma→0 (E₀):  -214446.919474 eV
--- Hubbard shell moments (per corrected site; Tr N in electrons; μ in μ_B) ---
  shell 0 (Eu): Tr N=6.0283  μ_S=(-0.0002, +4.1935, +4.1933)  μ_L=(+0.0057, -0.2790, -0.2737)  μ=(+0.0054, +3.9144, +3.9197)
  shell 1 (Eu): Tr N=6.0414  μ_S=(+0.0002, -4.1969, -4.1964)  μ_L=(-0.0031, +0.2854, +0.2771)  μ=(-0.0029, -3.9116, -3.9192)

Our DFT code, high-frequency dielectric tensor by linear response in HSE06, polymorph S1289, and the hybrid's share of exact exchange
  2.926   -0.011   -0.024
 -0.011    2.988    0.028
 -0.025    0.027    2.956
3 / trace = 3 / 8.870 = 0.338
Our DFT code warned that the k-mesh looks too coarse for this response.

On the structure relaxed in r2SCAN+EpsX+D4, polymorph S1289 (60 atoms, P1, 32.177 Å³ an atom). The gaps are between the points of a coarse k-mesh, and so are upper limits
method and order                E (eV)         gap (eV)  net moment (μB)  moments (μB)
r2SCAN+EpsX+D4, lowest order    -214802.27258  3.733     0.0              Eu +6.00,-6.00
r2SCAN+EpsX+D4, parallel spins  -214802.27252  3.732     12.0             Eu +6.00,+6.00
HSE06+D4, lowest order          -214468.20149  1.253     0.0              Eu +6.01,-6.01

The lowest order's own cell after that relaxation, and its moments over 0.3 μB, polymorph S1289
a =   7.5686  -0.0145   0.0175  (Å; length 7.569)
b =  -0.0395  15.2523  -0.0440  (Å; length 15.252)
c =  -3.7180  -3.9138  16.7269  (Å; length 17.576)
element  fractional position   moment (μB)
Eu       0.3847 0.2646 0.0934  +6.00
Eu       0.4327 0.7792 0.1049  -6.00

Starting structure, polymorph S1425, from a relaxation in r²SCAN+rVV10 that didn't meet its tolerances
atoms  volume (Å³ an atom)
60     32.357

Our DFT code, linear response in r²SCAN+U, polymorph S1425, in a first state, with U in = Eu 4.0 eV, cell repeated 1×1×1
Crystal: 60 atoms, lattice volume = 1941.416 Å³
The response gave no U.

Mean energy of the shell's filled levels (eV), polymorph S1425, and the U at which r²SCAN+U meets HSE06: U in + (HSE06 − at U in) / (at U in + 1 − at U in)
element  measured from                       HSE06  at U in  at U in + 1  U (eV)
Eu       the mean of the filled Cl p levels  2.51   2.165    2.083        none

Our DFT code, linear response in r²SCAN+U, polymorph S1425, in the lowest state of the search below, with U in = Eu 4.0 eV, cell repeated 1×1×1
Crystal: 60 atoms, lattice volume = 1941.416 Å³
The response gave no U.

U by element, polymorph S1425. The U used comes from the state before the last search, as the mean over that element's sites, and the last column is how far it moves when recalculated in that search's lowest state
element  U used (eV)  from                           change (eV)
Eu       4.0          not calculated: a trial value  no usable value

Occupation-matrix control in r²SCAN+U, polymorph S1425, Eu with 7 electrons: 1 of 1 starts converged (its two orbital bases give 1 distinct high-spin filling), and the lowest 1 are listed. Heights are counted from the state that the search began with, which lies below them all
start                                              above lowest (eV an ion)  gap (eV)  moments (μB)
↑ x3 y3 z3 x(y2-z2) y(z2-x2) z(x2-y2) xyz, ↓ none  0.0002                    0.00      Eu +6.69,+6.69

The routes to the ground state at that U, polymorph S1425. Each is named for its start, which the run is free to leave. The fillings tried have the nominal charge's count of electrons, or one within an electron of it. Where none of them beat the state that the search began with, an element's lowest filling is that state's
route                          E (eV)         gap (eV)  moments (μB)
lowest of all                  -214828.61036  0.0       Eu -6.69,-6.69
each element's lowest filling  -214828.60042  0.0       Eu +6.69,+6.69
Our code's search              -214828.61036  0.0       Eu -6.69,-6.69
U-ramping                      not converged            none

The state that goes on, after relaxation of the cell and atoms in r²SCAN+U+D4, polymorph S1425
state      atoms  volume (Å³ an atom)  space group  E (eV)         gap (eV)  moments (μB)
filling 1  60     32.957               Pm           -214832.63612  0.419     Eu -6.87,+6.87

The primitive cell to which the supercells and wavevectors below refer, and its spins, polymorph S1425
a =   7.6359  -0.0032  -0.0043  (Å; length 7.636)
b =   0.0021  11.0655  -0.0009  (Å; length 11.066)
c =   0.0020   0.0042  23.4029  (Å; length 23.403)
element  fractional position   moment (μB)
Eu       0.0039 0.6949 0.1603  -6.87
Eu       0.0039 0.1928 0.1603  +6.87

Collinear spin orders in r²SCAN+U, polymorph S1425: the lowest 11 of 11, each against parallel spins in its own supercell (rows of the matrix on the primitive cell)
supercell    spins  above parallel (meV a primitive cell)  gap (eV)
100/010/001  ud     -0.152                                 0.41
101/010/002  uddu   -0.137                                 0.41
100/011/002  uudd   -0.100                                 0.39
100/011/002  uddu   -0.096                                 0.39
100/011/002  uuud   -0.086                                 0.37
100/010/002  uuud   -0.079                                 0.34
101/010/002  uuud   -0.068                                 0.34
101/010/002  uudd   0.018                                  0.35
101/011/002  uuud   0.063                                  0.37
101/011/002  uddu   0.070                                  0.38
101/011/002  uudd   0.070                                  0.38

The order that is called the lowest from here on, polymorph S1425
ud in 100/010/001

Heisenberg fit, E = −Σ J s·s′ over pairs of unit spins within 13.57 Å, polymorph S1425: 11 orders, rms energy 0.092 meV, rms miss of an order that is left out 0.011 meV
pair   distance (Å)  pairs a cell  J (meV)  error (meV)
Eu–Eu  5.51–5.51     1             -0.038   0.002
Eu–Eu  5.56–5.56     1             -0.038   0.002
Eu–Eu  7.64–7.64     2             0.004    0.001
Eu–Eu  9.42–9.42     2             0.000    0.001
Eu–Eu  9.44–9.44     2             0.001    0.001
Eu–Eu  11.07–11.07   2             -0.005   0.001
Eu–Eu  13.44–13.45   4             -0.000   0.001

Our DFT code, HSE06, polymorph S1425, the lowest order, run in supercell 101/010/002
Crystal: 120 atoms, lattice volume = 3954.879 Å³
Magnetization: 0.0000 μB (542.0000 up, 542.0000 down)
Absolute magnetization: 28.3399 μB (∫|ρ↑−ρ↓|, with the PAW one-centre terms)
E sigma→0 (E₀):  -428918.201482 eV

Our DFT code, HSE06, polymorph S1425, a rival (uddu in 101/010/002), run in supercell 101/010/002
Crystal: 120 atoms, lattice volume = 3954.879 Å³
Magnetization: 0.0000 μB (542.0000 up, 542.0000 down)
Absolute magnetization: 28.3383 μB (∫|ρ↑−ρ↓|, with the PAW one-centre terms)
E sigma→0 (E₀):  -428918.201482 eV

That rival above the lowest order, polymorph S1425. It is the closest among the orders that fit one supercell with the lowest, kept their moments before the hybrid and differ from it in the fitted pairs' alignments. The hybrid's difference is rounded to a hundredth of a meV
functional  meV a primitive cell
r²SCAN+U    0.015
HSE06       -0.000

No Monte Carlo for polymorph S1425, as the fit doesn't determine the couplings: the orders' rms energy is under a tenth of a meV
range of the orders' energies, a spin, over k_B (K): 1.29

The lowest order after its own relaxation in r²SCAN+U+D4, polymorph S1425.
  An atom of Eu ended this relaxation with a far smaller moment than the search's lowest state has, so this is probably an excited
  state, and what is calculated from it is unreliable
state         atoms  volume (Å³ an atom)  space group  E (eV)        gap (eV)  moments (μB)
lowest order  60     32.766               P1           -214828.9072  0.0       Eu -1.48,-6.87
runs in which some moments turned over or changed size, to under a third, and which so ended in another state than they started in: this one



Our DFT code, the lowest of the runs with spin–orbit coupling, polymorph S1425. Fully relativistic potentials give this energy a zero of its own.
  R²SCAN+U gives a shell that isn't half full too little orbital moment, in an f shell by several times, so its orbital and total
  moments here are unreliable
Magnetization: |M| = 0.2334 μB,  M = (-0.1647, -0.0015, -0.1653) μB
E sigma→0 (E₀):  -214448.523289 eV
--- Hubbard shell moments (per corrected site; Tr N in electrons; μ in μ_B) ---
  shell 0 (Eu): Tr N=6.7136  μ_S=(+4.6931, -0.0001, +4.6932)  μ_L=(-0.2803, +0.0033, -0.2798)  μ=(+4.4128, +0.0033, +4.4133)
  shell 1 (Eu): Tr N=6.8955  μ_S=(-4.8322, +0.0002, -4.8327)  μ_L=(+0.2155, -0.0080, +0.2268)  μ=(-4.6167, -0.0078, -4.6059)

The calculations on polymorph S1425 stopped here
The hybrid's relaxation didn't end.

Starting structure, polymorph S1452, from a relaxation in r²SCAN+rVV10 that didn't meet its tolerances
atoms  volume (Å³ an atom)
60     32.202

Our DFT code, linear response in r²SCAN+U, polymorph S1452, in a first state, with U in = Eu 4.0 eV, cell repeated 1×1×1
Crystal: 60 atoms, lattice volume = 1932.092 Å³
Eu (atom 52 and its equivalents): n₀ = 6.9218, χ₀ = -0.6155 eV⁻¹, χ = -0.1064 eV⁻¹, U = 7.806 eV
Eu (atom 53 and its equivalents): n₀ = 6.9079, χ₀ = -0.9719 eV⁻¹, χ = -0.1124 eV⁻¹, U = 7.907 eV

Our DFT code, linear response in r²SCAN+U, polymorph S1452, in the lowest state of an earlier search, with U in = Eu 7.86 eV, cell repeated 1×1×1
Crystal: 60 atoms, lattice volume = 1932.092 Å³
Eu (atom 52 and its equivalents): n₀ = 7.0020, χ₀ = -0.0087 eV⁻¹, χ = -0.0082 eV⁻¹, U = 8.038 eV
Eu (atom 53 and its equivalents): n₀ = 7.0031, χ₀ = -0.0075 eV⁻¹, χ = -0.0071 eV⁻¹, U = 7.649 eV

Mean energy of the shell's filled levels (eV), polymorph S1452, and the U at which r²SCAN+U meets HSE06: U in + (HSE06 − at U in) / (at U in + 1 − at U in)
element  measured from                       HSE06  at U in  at U in + 1  U (eV)
Eu       the mean of the filled Cl p levels  3.66   1.97     1.492        4.32

Our DFT code, linear response in r²SCAN+U, polymorph S1452, in the lowest state of an earlier search, with U in = Eu 4.32 eV, cell repeated 1×1×1
Crystal: 60 atoms, lattice volume = 1932.092 Å³
Eu (atom 52 and its equivalents): n₀ = 6.9407, χ₀ = -0.3858 eV⁻¹, χ = -0.0952 eV⁻¹, U = 7.944 eV
Eu (atom 53 and its equivalents): n₀ = 6.9287, χ₀ = -0.6493 eV⁻¹, χ = -0.1043 eV⁻¹, U = 8.086 eV

Our DFT code, linear response in r²SCAN+U, polymorph S1452, in the lowest state of the search below, with U in = Eu 8.02 eV, cell repeated 1×1×1
Crystal: 60 atoms, lattice volume = 1932.092 Å³
Eu (atom 52 and its equivalents): n₀ = 7.0023, χ₀ = -0.0081 eV⁻¹, χ = -0.0076 eV⁻¹, U = 7.935 eV
Eu (atom 53 and its equivalents): n₀ = 7.0034, χ₀ = -0.0070 eV⁻¹, χ = -0.0067 eV⁻¹, U = 7.541 eV

Mean energy of the shell's filled levels (eV), polymorph S1452, and the U at which r²SCAN+U meets HSE06: U in + (HSE06 − at U in) / (at U in + 1 − at U in)
element  measured from                       HSE06  at U in  at U in + 1  U (eV)
Eu       the mean of the filled Cl p levels  3.66   1.895    1.415        4.34



Occupation-matrix control in r²SCAN+U, polymorph S1452, Eu with 7 electrons: 1 of 1 starts converged (its two orbital bases give 1 distinct high-spin filling), and the lowest 1 are listed
start                                              above lowest (eV an ion)  gap (eV)  moments (μB)
↑ x3 y3 z3 x(y2-z2) y(z2-x2) z(x2-y2) xyz, ↓ none  0.0000                    1.39      Eu +6.85,+6.86

The routes to the ground state at that U, polymorph S1452. Each is named for its start, which the run is free to leave. The fillings tried have the nominal charge's count of electrons, or one within an electron of it. Where none of them beat the state that the search began with, an element's lowest filling is that state's
route                          E (eV)         gap (eV)  moments (μB)
lowest of all                  -214828.28166  1.504     Eu +6.85,-6.86
each element's lowest filling  -214828.28109  1.39      Eu +6.85,+6.86
Our code's search              -214828.28166  1.504     Eu +6.85,-6.86
U-ramping                      not converged            none

The state that goes on, after relaxation of the cell and atoms in r²SCAN+U+D4, polymorph S1452
state      atoms  volume (Å³ an atom)  space group  E (eV)         gap (eV)  moments (μB)
filling 1  60     32.966               P1           -214832.55997  2.322     Eu +6.88,+6.88

The primitive cell to which the supercells and wavevectors below refer, and its spins, polymorph S1452
a =  11.0040  -0.0058   0.0111  (Å; length 11.004)
b =   5.4625  12.1851   0.0355  (Å; length 13.354)
c =   0.1016   4.7077  14.7597  (Å; length 15.493)
element  fractional position   moment (μB)
Eu       0.6632 0.6709 0.3363  +6.88
Eu       0.1710 0.6643 0.3310  +6.88

Collinear spin orders in r²SCAN+U, polymorph S1452: the lowest 11 of 11, each against parallel spins in its own supercell (rows of the matrix on the primitive cell)
supercell    spins  above parallel (meV a primitive cell)  gap (eV)
100/010/001  ud     -0.769                                 2.34
100/011/002  uddu   -0.769                                 2.37
101/011/002  uudd   -0.441                                 2.36
101/010/002  uudd   -0.441                                 2.37
101/011/002  uuud   -0.385                                 2.34
100/011/002  uuud   -0.385                                 2.33
100/010/002  uuud   -0.385                                 2.31
101/010/002  uuud   -0.384                                 2.34
101/011/002  uddu   -0.339                                 2.37
101/010/002  uddu   -0.339                                 2.36
100/011/002  uudd   0.000                                  2.35

The order that is called the lowest from here on, polymorph S1452
ud in 100/010/001

Heisenberg fit, E = −Σ J s·s′ over pairs of unit spins within 13.73 Å, polymorph S1452: 11 orders, rms energy 0.466 meV, rms miss of an order that is left out 0.005 meV
pair   distance (Å)  pairs a cell  J (meV)  error (meV)
Eu–Eu  5.45–5.45     1             -0.167   0.001
Eu–Eu  5.55–5.55     1             -0.218   0.001
Eu–Eu  11.00–11.00   2             -0.001   0.000
Eu–Eu  12.08–12.08   1             0.000    0.001
Eu–Eu  12.29–12.29   1             0.000    0.001
Eu–Eu  13.35–13.35   2             -0.000   0.000
Eu–Eu  13.39–13.39   2             0.000    0.000

Our DFT code, HSE06, polymorph S1452, the lowest order, run in supercell 100/011/002
Crystal: 120 atoms, lattice volume = 3955.900 Å³
Magnetization: 0.0000 μB (542.0000 up, 542.0000 down)
Absolute magnetization: 28.3362 μB (∫|ρ↑−ρ↓|, with the PAW one-centre terms)
E sigma→0 (E₀):  -428918.840227 eV

Our DFT code, HSE06, polymorph S1452, a rival (uddu in 100/011/002), run in supercell 100/011/002
Crystal: 120 atoms, lattice volume = 3955.900 Å³
Magnetization: 0.0000 μB (542.0000 up, 542.0000 down)
Absolute magnetization: 28.3384 μB (∫|ρ↑−ρ↓|, with the PAW one-centre terms)
E sigma→0 (E₀):  -428918.840230 eV

That rival above the lowest order, polymorph S1452. It is the closest among the orders that fit one supercell with the lowest, kept their moments before the hybrid and differ from it in the fitted pairs' alignments. The hybrid's difference is rounded to a hundredth of a meV
functional  meV a primitive cell
r²SCAN+U    0.000
HSE06       -0.000

Classical Monte Carlo on the fitted couplings, without anisotropy, polymorph S1452. The order parameter m is the root of the spins' share in their strongest wavevector, and the other columns are the largest cell's. χ is from the net moment's mean square with nothing subtracted, so in a cell with a net moment it grows with the cell
T (K)   m, 384 spins  m, 1600 spins  m, 4480 spins  C (k_B a spin)  χ (μB/T a spin)  net moment / saturation  wavevector
0.03    0.437         0.290          0.273          0.96            2.19             0.001                    0 0.5 0.4
0.0398  0.412         0.274          0.257          1.06            2.54             0.001                    0 0.5 0.3
0.0527  0.400         0.271          0.201          1.03            2.55             0.002                    0 0.429 0
0.07    0.409         0.241          0.206          0.98            2.59             0.002                    0 0.5 0.3
0.0929  0.412         0.253          0.195          0.83            2.33             0.002                    0 0.429 0.7

Peaks in that Monte Carlo, polymorph S1452
spins  peak of m's variance (K)  maximum of smoothed C (K)  its height (k_B a spin)
384    0.03                      0.107                      1.04
1600   0.04                      0.332                      1.15
4480   0.04                      0.115                      1.11
peak of m's variance for 8 sets of couplings drawn from the fit's errors, each cooled through half as many temperatures, 384 spins (K): 0.11, 0.04, 0.05, 0.04, 0.05, 0.05, 0.03, 0.03
their standard deviation (K): 0.03
m at the lowest temperature (0.03 K), from the smallest cell to the largest: 0.437, 0.290, 0.273
the largest cell's strongest wavevector at the 5 temperatures below the peak: 0 0.5 0.4 at 1; 0 0.429 0.5 at 1; 0 0.5 0.1 at 1; 0 0.429 0.8 at 1; others at 1
its highest m there: 0.294, too low to establish an order with one wavevector

The lowest order after its own relaxation in r²SCAN+U+D4, polymorph S1452
state         atoms  volume (Å³ an atom)  space group  E (eV)         gap (eV)  moments (μB)
lowest order  60     32.966               P1           -214832.56074  2.355     Eu +6.88,-6.88



Our DFT code, the lowest of the runs with spin–orbit coupling, polymorph S1452. Fully relativistic potentials give this energy a zero of its own.
Magnetization: |M| = 0.0001 μB,  M = (-0.0000, -0.0000, +0.0001) μB
E sigma→0 (E₀):  -214448.622702 eV
--- Hubbard shell moments (per corrected site; Tr N in electrons; μ in μ_B) ---
  shell 0 (Eu): Tr N=7.0045  μ_S=(-2.0018, +6.2893, +2.1952)  μ_L=(-0.0020, +0.0070, +0.0025)  μ=(-2.0038, +6.2964, +2.1978)
  shell 1 (Eu): Tr N=7.0051  μ_S=(+2.0022, -6.2903, -2.1955)  μ_L=(+0.0024, -0.0071, -0.0023)  μ=(+2.0045, -6.2973, -2.1979)



Our DFT code, high-frequency dielectric tensor by linear response in HSE06, polymorph S1452, and the hybrid's share of exact exchange
  2.950   -0.022    0.016
 -0.022    2.888   -0.027
  0.016   -0.027    2.901
3 / trace = 3 / 8.739 = 0.343
Our DFT code warned that the k-mesh looks too coarse for this response.

On the structure relaxed in r2SCAN+EpsX+D4, polymorph S1452 (60 atoms, P1, 32.728 Å³ an atom). The gaps are between the points of a coarse k-mesh, and so are upper limits
method and order                E (eV)         gap (eV)  net moment (μB)  moments (μB)
r2SCAN+EpsX+D4, lowest order    -214802.59218  3.468     0.0              Eu +6.91,-6.91
r2SCAN+EpsX+D4, parallel spins  -214802.59173  3.426     14.0             Eu +6.91,+6.91
HSE06+D4, lowest order          -214469.20192  1.223     0.0              Eu +6.87,-6.88

The lowest order's own cell after that relaxation, and its moments over 0.3 μB, polymorph S1452
a =  11.0076   0.0028  -0.0034  (Å; length 11.008)
b =   5.4738  12.1288   0.0326  (Å; length 13.307)
c =   0.0859   4.6896  14.7233  (Å; length 15.452)
element  fractional position   moment (μB)
Eu       0.6624 0.6704 0.3363  +6.91
Eu       0.1714 0.6644 0.3309  -6.91

Starting structure, polymorph S508, from a relaxation in r²SCAN+rVV10 that didn't meet its tolerances
atoms  volume (Å³ an atom)
60     31.758

Our DFT code, linear response in r²SCAN+U, polymorph S508, in a first state, with U in = Eu 4.0 eV, cell repeated 1×1×1
Crystal: 60 atoms, lattice volume = 1905.490 Å³
Eu (atom 52 and its equivalents): n₀ = 6.2632, χ₀ = -2.3818 eV⁻¹, χ = -0.1359 eV⁻¹, U = 6.926 eV
Eu (atom 53 and its equivalents): n₀ = 6.3190, χ₀ = -1.8149 eV⁻¹, χ = -0.1287 eV⁻¹, U = 7.203 eV

Our DFT code, linear response in r²SCAN+U, polymorph S508, in the lowest state of an earlier search, with U in = Eu 7.06 eV, cell repeated 1×1×1
Crystal: 60 atoms, lattice volume = 1905.490 Å³
The response gave no U.

Mean energy of the shell's filled levels (eV), polymorph S508, and the U at which r²SCAN+U meets HSE06: U in + (HSE06 − at U in) / (at U in + 1 − at U in)
element  measured from                       HSE06   at U in  at U in + 1  U (eV)
Eu       the mean of the filled Cl p levels  -2.778  -5.08    -6.133       4.87

Our DFT code, linear response in r²SCAN+U, polymorph S508, in the lowest state of an earlier search, with U in = Eu 4.87 eV, cell repeated 1×1×1
Crystal: 60 atoms, lattice volume = 1905.490 Å³
Eu (atom 52 and its equivalents): n₀ = 6.2099, χ₀ = -0.8692 eV⁻¹, χ = -0.1342 eV⁻¹, U = 6.270 eV
Eu (atom 53 and its equivalents): n₀ = 6.2838, χ₀ = -1.6293 eV⁻¹, χ = -0.1270 eV⁻¹, U = 7.244 eV

Our DFT code, linear response in r²SCAN+U, polymorph S508, in the lowest state of the search below, with U in = Eu 6.76 eV, cell repeated 1×1×1
Crystal: 60 atoms, lattice volume = 1905.490 Å³
Eu (atom 52 and its equivalents): n₀ = 6.0516, χ₀ = -0.1297 eV⁻¹, χ = -0.0778 eV⁻¹, U = 5.136 eV
Eu (atom 53 and its equivalents): n₀ = 6.1413, χ₀ = -1.8758 eV⁻¹, χ = -0.1215 eV⁻¹, U = 7.697 eV



Occupation-matrix control in r²SCAN+U, polymorph S508, Eu with 6 electrons: 12 of 12 starts converged (its two orbital bases give 11 distinct high-spin fillings), and the lowest 10 are listed
start                                              above lowest (eV an ion)  gap (eV)  moments (μB)
↑ z3 xz2 z(x2-y2) xyz x(x2-3y2) y(3x2-y2), ↓ none  0.0000                    0.11      Eu +6.02,+6.09
↑ z3 yz2 z(x2-y2) xyz x(x2-3y2) y(3x2-y2), ↓ none  0.0005                    0.11      Eu +6.02,+6.09
↑ x3 y3 z3 x(y2-z2) y(z2-x2) z(x2-y2) xyz, ↓ none  0.0006                    0.11      Eu +6.02,+6.09
↑ x3 y3 z3 y(z2-x2) z(x2-y2) xyz, ↓ none           0.0499                    0.09      Eu +6.00,+6.07
↑ x3 y3 z3 x(y2-z2) z(x2-y2) xyz, ↓ none           0.0549                    0.09      Eu +6.00,+6.07
↑ x3 y3 z3 x(y2-z2) y(z2-x2) xyz, ↓ none           0.0636                    0.09      Eu +5.99,+6.07
↑ x3 y3 z3 x(y2-z2) y(z2-x2) z(x2-y2), ↓ none      0.0714                    0.09      Eu +5.99,+6.06
↑ x3 z3 x(y2-z2) y(z2-x2) z(x2-y2) xyz, ↓ none     0.1065                    0.11      Eu +6.01,+6.18
↑ x3 y3 x(y2-z2) y(z2-x2) z(x2-y2) xyz, ↓ none     0.1223                    0.05      Eu +6.06,+6.15
↑ y3 z3 x(y2-z2) y(z2-x2) z(x2-y2) xyz, ↓ none     0.1292                    0.05      Eu +6.01,+6.16

The routes to the ground state at that U, polymorph S508. Each is named for its start, which the run is free to leave. The fillings tried have the nominal charge's count of electrons, or one within an electron of it. Where none of them beat the state that the search began with, an element's lowest filling is that state's
route                          E (eV)         gap (eV)  moments (μB)
lowest of all                  -214826.54165  0.116     Eu -6.02,+6.09
each element's lowest filling  -214826.54074  0.109     Eu +6.02,+6.09
Our code's search              -214826.54165  0.116     Eu -6.02,+6.09
U-ramping                      not converged            none

Unlike fillings after relaxation of the cell and atoms in r²SCAN+U+D4, polymorph S508. The spin orders are calculated on filling 1
state      atoms  volume (Å³ an atom)  space group  E (eV)         gap (eV)  moments (μB)
filling 1  60     32.543               P1           -214830.79943  0.856     Eu +6.00,+5.99
filling 2  60     32.541               P1           -214830.79894  0.853     Eu +6.00,+5.99

The primitive cell to which the supercells and wavevectors below refer, and its spins, polymorph S508
a =   7.6009   0.0052  -0.0063  (Å; length 7.601)
b =  -0.1544  15.2822   0.0037  (Å; length 15.283)
c =  -3.6493  -3.8124  16.8116  (Å; length 17.620)
element  fractional position   moment (μB)
Eu       0.6399 0.5649 0.3302  +6.00
Eu       0.8463 0.1693 0.6819  +5.99

Collinear spin orders in r²SCAN+U, polymorph S508: the lowest 14 of 16, each against parallel spins in its own supercell (rows of the matrix on the primitive cell)
supercell    spins  above parallel (meV a primitive cell)  gap (eV)
110/020/001  uddu   -0.017                                 0.86
200/010/001  uudd   -0.017                                 0.86
101/011/002  uddu   -0.017                                 0.86
101/010/002  uudd   -0.016                                 0.86
110/020/001  uudd   -0.016                                 0.86
101/011/002  uudd   -0.015                                 0.86
200/010/001  uddu   -0.014                                 0.86
101/010/002  uddu   -0.014                                 0.86
100/010/001  ud     -0.004                                 0.86
100/010/002  uddu   -0.003                                 0.86
100/020/001  uudd   -0.003                                 0.86
100/011/002  uudd   -0.002                                 0.86
100/010/002  uuud   -0.002                                 0.86
100/020/001  uddu   -0.001                                 0.86

The order that is called the lowest from here on, polymorph S508
uu in 100/010/001
It lies 0.017 meV a primitive cell above uddu in 110/020/001, and is taken because a near-tie goes to the earlier supercell in a fixed list, and to parallel spins.

Heisenberg fit, E = −Σ J s·s′ over pairs of unit spins within 12.16 Å, polymorph S508: 16 orders, rms energy 0.011 meV, rms miss of an order that is left out 0.002 meV
pair   distance (Å)  pairs a cell  J (meV)         error (meV)
Eu–Eu  7.60–7.60     2             -0.004          0.000
Eu–Eu  9.47–9.47     1             not determined
Eu–Eu  9.87–9.87     1             not determined
Eu–Eu  11.93–11.93   1             not determined
Eu–Eu  12.02–12.02   1             not determined
Eu–Eu  12.15–12.15   1             not determined

Our DFT code, HSE06, polymorph S508, the lowest order, run in supercell 100/010/001
Crystal: 60 atoms, lattice volume = 1952.585 Å³
Magnetization: 12.0000 μB (277.0000 up, 265.0000 down)
Absolute magnetization: 12.4503 μB (∫|ρ↑−ρ↓|, with the PAW one-centre terms)
E sigma→0 (E₀):  -214458.435657 eV

Our DFT code, HSE06, polymorph S508, a rival (ud in 100/010/001), run in supercell 100/010/001
Crystal: 60 atoms, lattice volume = 1952.585 Å³
Magnetization: 0.0000 μB (271.0000 up, 271.0000 down)
Absolute magnetization: 12.4482 μB (∫|ρ↑−ρ↓|, with the PAW one-centre terms)
E sigma→0 (E₀):  -214458.435666 eV

That rival above the lowest order, polymorph S508. It is the closest among the orders that fit one supercell with the lowest, kept their moments before the hybrid and differ from it in the fitted pairs' alignments. The hybrid's difference is rounded to a hundredth of a meV
functional  meV a primitive cell
r²SCAN+U    -0.004
HSE06       -0.010
other orders that lie below that rival in r²SCAN+U and weren't run in HSE06: 8, the nearest within 0.014 meV of the lowest

No Monte Carlo for polymorph S508, as the fit doesn't determine the couplings: the orders' rms energy is under a tenth of a meV
range of the orders' energies, a spin, over k_B (K): 0.0966

The lowest order after its own relaxation in r²SCAN+U+D4, polymorph S508
state         atoms  volume (Å³ an atom)  space group  E (eV)         gap (eV)  moments (μB)
lowest order  60     32.543               P1           -214830.79961  0.854     Eu +6.00,+5.99



Our DFT code, the lowest of the runs with spin–orbit coupling, polymorph S508. Fully relativistic potentials give this energy a zero of its own.
  R²SCAN+U gives a shell that isn't half full too little orbital moment, in an f shell by several times, so its orbital and total
  moments here are unreliable
Magnetization: |M| = 11.9450 μB,  M = (+0.0002, -0.0002, +11.9450) μB
E sigma→0 (E₀):  -214447.080062 eV
--- Hubbard shell moments (per corrected site; Tr N in electrons; μ in μ_B) ---
  shell 0 (Eu): Tr N=6.0364  μ_S=(+0.0000, +0.0002, +5.9333)  μ_L=(-0.0009, -0.0020, -0.3939)  μ=(-0.0008, -0.0019, +5.5394)
  shell 1 (Eu): Tr N=6.0495  μ_S=(-0.0001, +0.0003, +5.9385)  μ_L=(+0.0008, -0.0027, -0.3829)  μ=(+0.0008, -0.0024, +5.5556)

Our DFT code, high-frequency dielectric tensor by linear response in HSE06, polymorph S508, and the hybrid's share of exact exchange
  2.956   -0.011   -0.027
 -0.011    2.975    0.029
 -0.026    0.029    2.932
3 / trace = 3 / 8.862 = 0.339
Our DFT code warned that the k-mesh looks too coarse for this response.

On the structure relaxed in r2SCAN+EpsX+D4, polymorph S508 (60 atoms, P1, 32.155 Å³ an atom). The gaps are between the points of a coarse k-mesh, and so are upper limits
method and order              E (eV)         gap (eV)  net moment (μB)  moments (μB)
r2SCAN+EpsX+D4, lowest order  -214802.32621  3.558     12.0             Eu +6.00,+6.00
HSE06+D4, lowest order        -214468.36349  1.061     12.0             Eu +6.01,+6.00

The lowest order's own cell after that relaxation, and its moments over 0.3 μB, polymorph S508
a =   7.5536   0.0031  -0.0027  (Å; length 7.554)
b =  -0.1576  15.2113   0.0029  (Å; length 15.212)
c =  -3.6178  -3.7945  16.7918  (Å; length 17.591)
element  fractional position   moment (μB)
Eu       0.6415 0.5648 0.3301  +6.00
Eu       0.8474 0.1701 0.6824  +6.00
